# Thermal conductivity of the lattice: Ca2Hf3Se8S24, polymorph S6

The nominal charges in Ca2Hf3Se8S24 are Ca +2, Hf +4, Se +4 and S -2.

Thermal conductivity of the lattice of polymorph S6, from three-phonon and isotope scattering in the learned potential (phono3py, relaxation times, with the terms between branches)
| T (K) | Mean over directions (W/(m K)) | Share from coherence between branches |
| --- | --- | --- |
| 100 | 0.474 | 26% |
| 200 | 0.362 | 52% |
| 300 | 0.335 | 65% |
| 600 | 0.320 | 82% |
| 900 | 0.325 | 88% |

At 300 K, in W/(m K)
| Mean | Error bar | Along a | Along b | Along c | Mean with 30 nm grains |
| --- | --- | --- | --- | --- | --- |
| 0.33 | ±0.08 | 0.361 | 0.383 | 0.286 | 0.309 |

Sources of the error bar of S6, added in quadrature
| Source | Arithmetic | Change (W/(m K)) |
| --- | --- | --- |
| Mesh, carried on to an endless one | (0.335 − 0.301)/(∛(144/48) − 1) | 0.077 |
| Range of the constants | 0.319 − 0.301 | 0.018 |

Diffusivity κ/C and effusivity √(κC) of S6, from the mean conductivity and the harmonic heat capacity
| T (K) | κ (W/(m K)) | C (MJ/(m³ K)) | Diffusivity (mm²/s) | Effusivity (W √s/(m² K)) |
| --- | --- | --- | --- | --- |
| 100 | 0.474 | 0.903 | 0.525 | 650 |
| 300 | 0.335 | 1.48 | 0.226 | 700 |
| 600 | 0.320 | 1.61 | 0.199 | 720 |

The modes of S6 at 300 K, with medians weighted by the heat carried as particles
| Median frequency (THz) | Speed (km/s) | Lifetime (ps) | Mean free path (nm) |
| --- | --- | --- | --- |
| 0.6 | 1.09 | 5.7 | 6.4 |

Anharmonicity of S6
| T (K) | Width ÷ frequency, capped at 100%, mean by heat capacity | Heat capacity in overdamped modes | Anharmonic share of the rms force |
| --- | --- | --- | --- |
| 100 | 1.2% | 0.0% | 19% |
| 300 | 3.1% | 0.0% | 31% |
| 600 | 6.0% | 0.0% | 38% |

Limits and warnings
The bar is the mean's alone, and covers the mesh and the range of the third-order constants, but those constants weren't tested against DFT for S6. It doesn't cover the harmonic supercell's size, four-phonon scattering, the shift of frequencies with temperature or defects, which may matter more.
The formula for the coherence counts beating within one layer, chain or molecular unit as flow, even where no force joins that unit to the next. So it can overstate the conductivity across weak bonds, and with it the mean, which the bar doesn't cover.
In S6 a coarser mesh changes the value at 300 K by −10%, so it isn't converged to better than that.
For Se in S6 47% of the rms force isn't harmonic at 600 K, so that element's motion is rough from there.
No separate long-range electric term is added to the phonons, so the splitting of longitudinal from transverse optical modes is missing at Γ and rough near it.
The values are for a perfect crystal, and assume that the phase survives at each temperature.

Wall time and hardware
The test of anharmonicity, the third-order constants and phono3py's three runs, in the learned potential, for S6 (37 atoms in the cell): 949 s on one H100 and 20 CPU cores, both shared with up to five other calculations.


The terms between branches here have Lorentzian lines, which overstate the pairs of modes that lie far apart in frequency. A rough
  test took the modes as damped oscillators instead, with 16 wave vectors, a small supercell and the widths found before. At 300 K
  it lowers the mean conductivity of S6 by 6%, or 8% in the worst direction. So the values with Lorentzians are probably too high
  by about that much, which their bars don't cover.